# A search for the first reaction for F1-1: KRb3Ca6Au2F18

Its self-consistent runs, the preliminary ones and those for corrections included. Energies and band edges depend on the cutoff and k-points, and different programs and functionals share no zero
| Program | Functional | Cutoff (eV) | Cell | Å³/atom | k-points | Energy (eV) | Pressure (GPa) | Largest force (eV/Å) |
| --- | --- | --- | --- | --- | --- | --- | --- | --- |
| VASP | r2scan+rvv10 (spin) | 500 | Ca1F2 | 13.533 | 10 | −30.16720 |  | 0.0000 |
| VASP | r2scan+rvv10 | 600 | Ca1F2 | 13.219 | 8 | −30.17696 | 0.033 | 0.0000 |
| VASP | r2scan+rvv10 | 600 | Ca1F2 | 13.219 | 29 | −30.17706 | 0.017 | 0.0000 |
| VASP | r2scan+rvv10 (spin) | 500 | K1F1 | 18.802 | 10 | −16.90107 |  | 0.0000 |
| VASP | r2scan+rvv10 | 600 | K1F1 | 18.371 | 10 | −16.90203 | 0.036 | 0.0000 |
| VASP | r2scan+rvv10 | 600 | K1F1 | 18.371 | 29 | −16.90196 | 0.000 | 0.0000 |
| VASP | r2scan+rvv10 (spin) | 500 | K2Au2F8 | 16.993 | 6 | −161.17452 |  | 0.0229 |
| VASP | r2scan+rvv10 | 600 | K2Au2F8 | 16.448 | 5 | −161.18798 | 0.047 | 0.0065 |
| VASP | r2scan+rvv10 | 600 | K2Au2F8 | 16.448 | 18 | −161.18787 | 0.052 | 0.0057 |
| VASP | r2scan+rvv10 (spin) | 500 | Rb1Ca1F3 | 17.588 | 8 | −54.77067 |  | 0.0000 |
| VASP | r2scan+rvv10 | 600 | Rb1Ca1F3 | 17.333 | 6 | −54.78184 | −0.008 | 0.0000 |
| VASP | r2scan+rvv10 | 600 | Rb1Ca1F3 | 17.333 | 19 | −54.78236 | −0.062 | 0.0000 |
| VASP | r2scan+rvv10 (spin) | 500 | Rb4Ca4F12 | 17.568 | 8 | −219.20871 |  | 0.0180 |
| VASP | r2scan+rvv10 | 600 | Rb4Ca4F12 | 17.202 | 5 | −219.17446 | −0.019 | 0.0074 |
| VASP | r2scan+rvv10 | 600 | Rb4Ca4F12 | 17.202 | 20 | −219.17476 | −0.026 | 0.0067 |
| VASP | r2scan+rvv10 (spin) | 500 | Au4O6 | 13.332 | 12 | −233.86840 |  | 0.1084 |
| VASP | r2scan+rvv10 | 600 | Au4O6 | 12.980 | 10 | −233.91432 | 0.124 | 0.0066 |
| VASP | r2scan+rvv10 | 600 | Au4O6 | 12.980 | 44 | −233.91464 | 0.140 | 0.0081 |
| VASP | r2scan+rvv10 (spin) | 500 | Rb2Au2F8 | 16.963 | 11 | −176.55434 |  | 0.0459 |
| VASP | r2scan+rvv10 | 600 | Rb2Au2F8 | 16.367 | 6 | −176.56211 | 0.017 | 0.0237 |
| VASP | r2scan+rvv10 | 600 | Rb2Au2F8 | 16.367 | 26 | −176.56182 | −0.005 | 0.0242 |
| VASP | r2scan+rvv10 (spin) | 500 | K4Ca4F12 | 16.592 | 8 | −188.10793 |  | 0.0539 |
| VASP | r2scan+rvv10 | 600 | K4Ca4F12 | 16.244 | 8 | −188.16595 | −0.055 | 0.0048 |
| VASP | r2scan+rvv10 | 600 | K4Ca4F12 | 16.244 | 20 | −188.16921 | 0.037 | 0.0046 |
